# A search for the first reaction for S1: Er3Al4O4F13

Its self-consistent runs, the preliminary ones and those for corrections included. Energies and band edges depend on the cutoff and k-points, and different programs and functionals share no zero
| Program | Functional | Cutoff (eV) | Cell | Å³/atom | k-points | Energy (eV) | Pressure (GPa) | Largest force (eV/Å) |
| --- | --- | --- | --- | --- | --- | --- | --- | --- |
| VASP | r2scan+rvv10 (spin) | 500 | Al2F6 | 10.828 | 13 | −61.48663 |  | 0.0070 |
| VASP | r2scan+rvv10 | 600 | Al2F6 | 10.349 | 10 | −61.48807 | 0.080 | 0.0012 |
| VASP | r2scan+rvv10 | 600 | Al2F6 | 10.349 | 40 | −61.48835 | 0.126 | 0.0000 |
| VASP | r2scan+rvv10 (spin) | 500 | Al4O6 | 8.514 | 13 | −95.09788 |  | 0.0292 |
| VASP | r2scan+rvv10 | 600 | Al4O6 | 8.441 | 10 | −95.10422 | 0.030 | 0.0027 |
| VASP | r2scan+rvv10 | 600 | Al4O6 | 8.441 | 32 | −95.10554 | 0.064 | 0.0028 |
| VASP | r2scan+rvv10 | 600 | O1H2 | 650.000 | 1 | −15.06425 | −0.002 | 0.0013 |
| VASP | r2scan+rvv10 | 600 | O1H2 | 650.000 | 1 | −15.06427 | −0.002 | 0.0012 |
| VASP | r2scan+rvv10 (spin) | 500 | H24O12 | 7.553 | 6 | −189.25167 |  | 0.1471 |
| VASP | r2scan+rvv10 | 600 | H24O12 | 7.623 | 6 | −189.36414 | 0.038 | 0.0126 |
| VASP | r2scan+rvv10 | 600 | H24O12 | 7.623 | 16 | −189.36338 | −0.244 | 0.0133 |
| VASP | r2scan+rvv10 (spin) | 500 | H24O12 | 7.799 | 6 | −189.14530 |  | 0.1302 |
| VASP | r2scan+rvv10 | 600 | H24O12 | 7.701 | 6 | −189.29033 | 0.054 | 0.0072 |
| VASP | r2scan+rvv10 | 600 | H24O12 | 7.701 | 18 | −189.29000 | −0.189 | 0.0077 |
| VASP | r2scan+rvv10 (spin) | 500 | H8O4 | 6.227 | 12 | −63.04217 |  | 0.1829 |
| VASP | r2scan+rvv10 | 600 | H8O4 | 6.064 | 12 | −63.09340 | 0.126 | 0.0226 |
| VASP | r2scan+rvv10 | 600 | H8O4 | 6.064 | 40 | −63.09294 | −0.169 | 0.0225 |
| VASP | r2scan+rvv10 (spin) | 500 | Al4H4O8 | 7.366 | 18 | −127.34378 |  | 0.1773 |
| VASP | r2scan+rvv10 | 600 | Al4H4O8 | 7.278 | 12 | −127.36646 | 0.028 | 0.0210 |
| VASP | r2scan+rvv10 | 600 | Al4H4O8 | 7.278 | 42 | −127.36752 | 0.033 | 0.0212 |
